# Self-consistent phonons for S106: CsRbAgBrF2

Its self-consistent runs, the preliminary ones and those for corrections included. Energies and band edges depend on the cutoff and k-points, and different programs and functionals share no zero. A gap that is reported also takes in k-points off these meshes
| Program | Functional | Cutoff (eV) | Cell | Å³/atom | k-points | Energy (eV) | Band edges on its mesh (eV) | Pressure (GPa) | Largest force (eV/Å) |
| --- | --- | --- | --- | --- | --- | --- | --- | --- | --- |
| Our DFT code | r2scan+rvv10 | 500 | Cs2Rb2Ag2Br2F4 | 25.303 | 12 | −41958.22591 | 4.4106 6.9461 | −0.135 | 0.0284 |
| Our DFT code | r2scan+rvv10 | 500 | Cs2Rb2Ag2Br2F4 | 25.106 | 12 | −41958.22909 | 4.5646 6.9985 | −0.005 | 0.0046 |
| Our DFT code | r2scan+rvv10 | 500 | Cs2Rb2Ag2Br2F4 | 25.106 | 36 | −41958.22956 | 4.5645 6.9984 | −0.005 | 0.0046 |
| Our DFT code | r2scan+rvv10 | 500 | Cs2Rb2Ag2Br2F4 | 25.106 | 18 | −41958.22983 | 4.4620 7.2797 | −0.006 | 0.0046 |
| Our DFT code | r2scan+rvv10 | 500 | Cs6Rb6Ag6Br6F12 | 25.866 | 6 | −125872.88264 | 4.2548 6.8938 | 0.250 | 1.5061 |
| Our DFT code | r2scan+rvv10 | 500 | Cs6Rb6Ag6Br6F12 | 25.866 | 6 | −125873.09345 | 4.2933 6.9380 | −0.249 | 1.0938 |
| Our DFT code | r2scan+rvv10 | 500 | Cs6Rb6Ag6Br6F12 | 25.866 | 6 | −125873.13053 | 4.2263 6.8521 | −0.226 | 1.1127 |
| Our DFT code | r2scan+rvv10 | 500 | Cs6Rb6Ag6Br6F12 | 25.866 | 6 | −125873.05981 | 4.3598 6.8689 | 0.177 | 1.8118 |
| Our DFT code | r2scan+rvv10 | 500 | Cs6Rb6Ag6Br6F12 | 25.866 | 6 | −125873.36797 | 4.2009 6.8579 | −0.411 | 1.1970 |
| Our DFT code | r2scan+rvv10 | 500 | Cs6Rb6Ag6Br6F12 | 25.866 | 6 | −125873.05832 | 4.0724 6.7508 | −0.301 | 1.7352 |
| Our DFT code | r2scan+rvv10 | 500 | Cs6Rb6Ag6Br6F12 | 25.866 | 6 | −125873.03727 | 4.0600 6.9342 | 0.007 | 1.2376 |
| Our DFT code | r2scan+rvv10 | 500 | Cs6Rb6Ag6Br6F12 | 25.866 | 6 | −125873.10381 | 4.1268 6.8083 | −0.449 | 1.0277 |
| Our DFT code | r2scan+rvv10 | 500 | Cs6Rb6Ag6Br6F12 | 25.866 | 6 | −125872.99599 | 4.3658 6.8362 | 0.111 | 1.1598 |
| Our DFT code | r2scan+rvv10 | 500 | Cs6Rb6Ag6Br6F12 | 25.866 | 6 | −125873.06292 | 4.3243 6.9552 | 0.135 | 1.4586 |
| Our DFT code | r2scan+rvv10 | 500 | Cs6Rb6Ag6Br6F12 | 25.866 | 6 | −125873.27229 | 4.1893 6.8687 | −0.322 | 0.9711 |
| Our DFT code | r2scan+rvv10 | 500 | Cs6Rb6Ag6Br6F12 | 25.866 | 6 | −125873.29945 | 4.2569 6.8413 | −0.554 | 0.8913 |
| Our DFT code | r2scan+rvv10 | 500 | Cs6Rb6Ag6Br6F12 | 25.866 | 6 | −125873.45887 | 4.2012 6.7269 | −0.583 | 0.7913 |
| Our DFT code | r2scan+rvv10 | 500 | Cs6Rb6Ag6Br6F12 | 25.866 | 6 | −125873.44440 | 4.1866 6.7912 | −0.643 | 0.7676 |
